# More states and competing phases in DFT: LuTa3SeBr22

DFT here is VASP in r²SCAN+rVV10.

S9, as DFT relaxed it:
P1; a 6.554, b 6.597, c 21.119, α 87.2, β 81.1, γ 71.5
Lu 0.012 0.352 0.807
Ta 0.732 0.354 0.364
Ta 0.832 0.354 0.165
Ta 0.108 0.353 0.614
Se 0.958 0.852 0.916
Br 0.619 0.591 0.092
Br 0.259 0.606 0.816
Br 0.452 0.599 0.438
Br 0.052 0.589 0.176
Br 0.010 0.129 0.265
Br 0.303 0.118 0.711
Br 0.208 0.096 0.904
Br 0.155 0.628 0.993
Br 0.969 0.583 0.353
Br 0.329 0.584 0.627
Br 0.119 0.116 0.092
Br 0.554 0.579 0.265
Br 0.720 0.608 0.904
Br 0.938 0.108 0.437
Br 0.386 0.113 0.538
Br 0.684 0.077 0.993
Br 0.904 0.593 0.539
Br 0.506 0.125 0.353
Br 0.817 0.587 0.711
Br 0.874 0.122 0.627
Br 0.601 0.119 0.176
Br 0.757 0.098 0.816
Lu has 6 Br at 2.70–2.79 Å; Ta has 6 Br at 2.42–2.74 Å; Se has 6 Br at 2.39–2.82 Å.

The relaxation of S9 on the coarser k-mesh, printed by the script:
step   energy/eV  volume/Å³  force/(eV/Å)  pressure/GPa  cycles
   1  -518.64306    828.404        0.2636         0.986      11
   2  -518.67539    845.082        0.2605         0.699      13
   3  -518.71318    855.292        0.0225         0.014      11

VASP's OSZICAR for S9, on the final 4×4×1 k-mesh:
       N       E                     dE             d eps       ncg     rms          rms(c)
DAV:   1    -0.519269615819E+03   -0.51927E+03   -0.57880E+00  3736   0.160E+01    0.622E+01
DAV:   2    -0.518819302724E+03    0.45031E+00   -0.10002E+00  3976   0.635E+00    0.365E+01
DAV:   3    -0.518978299394E+03   -0.15900E+00   -0.40380E-01  3696   0.297E+00    0.619E+00
DAV:   4    -0.518810496862E+03    0.16780E+00   -0.15598E-01  3320   0.157E+00    0.591E-01
DAV:   5    -0.518818421254E+03   -0.79244E-02   -0.49942E-02  3840   0.819E-01    0.736E-01
DAV:   6    -0.518818887820E+03   -0.46657E-03   -0.79493E-03  3448   0.209E-01    0.246E-01
DAV:   7    -0.518818904283E+03   -0.16463E-04   -0.41667E-04  4408   0.806E-02    0.565E-02
DAV:   8    -0.518818934380E+03   -0.30097E-04   -0.96924E-05  4072   0.408E-02    0.258E-02
DAV:   9    -0.518818936781E+03   -0.24016E-05   -0.12132E-05  2024   0.123E-02
   1 F= -.51881894E+03 E0= -.51881894E+03  d E =-.205651E-54

S10, as DFT relaxed it:
P1; a 6.573, b 6.588, c 21.110, α 87.1, β 81.1, γ 71.3
Lu 0.779 0.052 0.807
Ta 0.997 0.556 0.364
Ta 0.098 0.554 0.165
Ta 0.874 0.054 0.613
Se 0.725 0.552 0.916
Br 0.375 0.304 0.092
Br 0.524 0.799 0.816
Br 0.207 0.315 0.438
Br 0.859 0.328 0.176
Br 0.821 0.782 0.264
Br 0.582 0.287 0.711
Br 0.485 0.310 0.903
Br 0.455 0.782 0.993
Br 0.775 0.324 0.353
Br 0.646 0.818 0.627
Br 0.896 0.803 0.092
Br 0.275 0.328 0.265
Br 0.977 0.794 0.903
Br 0.714 0.798 0.438
Br 0.666 0.291 0.538
Br 0.917 0.322 0.993
Br 0.156 0.819 0.538
Br 0.231 0.787 0.353
Br 0.071 0.820 0.710
Br 0.089 0.290 0.627
Br 0.327 0.780 0.176
Br 0.025 0.305 0.816
Lu has 6 Br at 2.70–2.79 Å; Ta has 6 Br at 2.42–2.74 Å; Se has 6 Br at 2.39–2.82 Å.

The relaxation of S10 on the coarser k-mesh, printed by the script:
step   energy/eV  volume/Å³  force/(eV/Å)  pressure/GPa  cycles
   1  -518.64271    828.622        0.2597         0.982       9
   2  -518.67476    845.303        0.2565         0.696      12
   3  -518.71288     855.39        0.0224         0.031      15

VASP's OSZICAR for S10, on the final 4×4×1 k-mesh:
       N       E                     dE             d eps       ncg     rms          rms(c)
DAV:   1    -0.518952535203E+03   -0.51895E+03   -0.58513E+00  3624   0.144E+01    0.606E+01
DAV:   2    -0.518818371874E+03    0.13416E+00   -0.55594E-01  4160   0.515E+00    0.367E+01
DAV:   3    -0.518883105997E+03   -0.64734E-01   -0.27460E-01  3992   0.249E+00    0.458E+00
DAV:   4    -0.518817586251E+03    0.65520E-01   -0.90272E-02  3400   0.117E+00    0.737E-01
DAV:   5    -0.518818343846E+03   -0.75760E-03   -0.26259E-02  3976   0.686E-01    0.472E-01
DAV:   6    -0.518818675281E+03   -0.33143E-03   -0.66665E-03  3312   0.195E-01    0.188E-01
DAV:   7    -0.518818697728E+03   -0.22447E-04   -0.41023E-04  4088   0.606E-02    0.112E-01
DAV:   8    -0.518818700552E+03   -0.28234E-05   -0.95241E-05  3848   0.395E-02    0.421E-02
DAV:   9    -0.518818703651E+03   -0.30997E-05   -0.13224E-05  2152   0.113E-02
   1 F= -.51881870E+03 E0= -.51881870E+03  d E =-.785608E-46

S11, as DFT relaxed it:
P1; a 6.606, b 7.615, c 18.546, α 95.9, β 96.8, γ 108.1
Lu 0.766 0.180 0.811
Ta 0.475 0.269 0.369
Ta 0.496 0.946 0.176
Ta 0.581 0.820 0.622
Se 0.371 0.379 0.920
Br 0.747 0.242 0.150
Br 0.051 0.024 0.870
Br 0.700 0.055 0.317
Br 0.271 0.160 0.228
Br 0.233 0.442 0.391
Br 0.474 0.837 0.759
Br 0.257 0.373 0.038
Br 0.084 0.523 0.863
Br 0.725 0.530 0.321
Br 0.860 0.696 0.675
Br 0.739 0.775 0.154
Br 0.479 0.353 0.777
Br 0.703 0.333 0.487
Br 0.333 0.997 0.595
Br 0.647 0.676 0.950
Br 0.713 0.843 0.506
Br 0.247 0.685 0.224
Br 0.879 0.165 0.675
Br 0.266 0.881 0.059
Br 0.225 0.975 0.395
Br 0.634 0.190 0.949
Br 0.304 0.517 0.591
Lu has 6 Br at 2.69–2.79 Å; Ta has 6 Br at 2.41–2.75 Å; Se has 6 Br at 2.39–2.84 Å.

The relaxation of S11 on the coarser k-mesh, printed by the script:
step   energy/eV  volume/Å³  force/(eV/Å)  pressure/GPa  cycles
   1  -518.56235    843.992        0.3048         0.926      10
   2  -518.59034    860.984        0.3011         0.657      10
   3  -518.62994    870.073        0.0442         0.033      14
   4  -518.63049    870.848        0.0053         0.011      15

VASP's OSZICAR for S11, on the final 4×3×2 k-mesh:
       N       E                     dE             d eps       ncg     rms          rms(c)
DAV:   1    -0.518853877204E+03   -0.51885E+03   -0.58391E+00  5160   0.144E+01    0.607E+01
DAV:   2    -0.518699861994E+03    0.15402E+00   -0.57697E-01  5864   0.532E+00    0.368E+01
DAV:   3    -0.518774298704E+03   -0.74437E-01   -0.28823E-01  5464   0.256E+00    0.448E+00
DAV:   4    -0.518698229908E+03    0.76069E-01   -0.99281E-02  4608   0.121E+00    0.708E-01
DAV:   5    -0.518699327636E+03   -0.10977E-02   -0.30387E-02  5656   0.753E-01    0.489E-01
DAV:   6    -0.518699775885E+03   -0.44825E-03   -0.69849E-03  4808   0.198E-01    0.182E-01
DAV:   7    -0.518699805137E+03   -0.29252E-04   -0.41695E-04  5896   0.636E-02    0.115E-01
DAV:   8    -0.518699805697E+03   -0.55998E-06   -0.88417E-05  5400   0.384E-02    0.362E-02
DAV:   9    -0.518699808016E+03   -0.23192E-05   -0.14027E-05  2728   0.124E-02
   1 F= -.51869981E+03 E0= -.51869981E+03  d E =-.661391E-16

S13, as DFT relaxed it:
P1; a 6.166, b 6.588, c 41.540, α 90.0, β 90.0, γ 89.0
Lu 0.319 0.650 0.405
Lu 0.319 0.149 0.906
Ta 0.819 0.149 0.183
Ta 0.319 0.148 0.086
Ta 0.319 0.649 0.308
Ta 0.817 0.652 0.684
Ta 0.817 0.651 0.584
Ta 0.317 0.151 0.809
Se 0.318 0.150 0.460
Se 0.318 0.649 0.961
Br 0.566 0.992 0.048
Br 0.066 0.322 0.409
Br 0.578 0.992 0.221
Br 0.101 0.842 0.092
Br 0.067 0.313 0.134
Br 0.090 0.348 0.314
Br 0.072 0.832 0.453
Br 0.085 0.308 0.499
Br 0.571 0.984 0.134
Br 0.562 0.485 0.270
Br 0.072 0.305 0.048
Br 0.045 0.841 0.176
Br 0.564 0.468 0.454
Br 0.592 0.456 0.176
Br 0.547 0.950 0.314
Br 0.551 0.992 0.499
Br 0.075 0.812 0.270
Br 0.059 0.305 0.221
Br 0.562 0.485 0.356
Br 0.075 0.814 0.356
Br 0.537 0.455 0.092
Br 0.570 0.979 0.409
Br 0.058 0.348 0.590
Br 0.066 0.821 0.910
Br 0.057 0.349 0.678
Br 0.578 0.484 0.547
Br 0.577 0.954 0.678
Br 0.075 0.314 0.857
Br 0.073 0.331 0.954
Br 0.083 0.805 0.999
Br 0.591 0.495 0.634
Br 0.088 0.850 0.815
Br 0.576 0.953 0.590
Br 0.042 0.808 0.634
Br 0.563 0.968 0.955
Br 0.576 0.486 0.721
Br 0.559 0.987 0.771
Br 0.553 0.493 0.999
Br 0.074 0.316 0.771
Br 0.058 0.818 0.721
Br 0.561 0.986 0.857
Br 0.547 0.452 0.815
Br 0.056 0.817 0.547
Br 0.570 0.478 0.910
Lu has 6 Br at 2.69–2.79 Å; Ta has 6 Br at 2.42–2.76 Å; Se has 6 Br at 2.39–2.84 Å.

The relaxation of S13 on the coarser k-mesh, printed by the script:
step    energy/eV  volume/Å³  force/(eV/Å)  pressure/GPa  cycles
   1  -1037.14847   1639.006         0.282         0.967      11
   2  -1037.20476   1672.001         0.279          0.67      13
   3  -1037.27601    1687.27        0.0274         0.025      15

VASP's OSZICAR for S13, on the final 4×4×1 k-mesh:
       N       E                     dE             d eps       ncg     rms          rms(c)
DAV:   1    -0.103775800906E+04   -0.10378E+04   -0.11383E+01  5872   0.968E+00    0.936E+01
DAV:   2    -0.103743769935E+04    0.32031E+00   -0.88208E-01  7672   0.290E+00    0.561E+01
DAV:   3    -0.103759482206E+04   -0.15712E+00   -0.28529E-01  6968   0.189E+00    0.750E+00
DAV:   4    -0.103743304717E+04    0.16177E+00   -0.11449E-01  6440   0.112E+00    0.126E+00
DAV:   5    -0.103744242721E+04   -0.93800E-02   -0.45747E-02  7080   0.454E-01    0.383E-01
DAV:   6    -0.103744254886E+04   -0.12165E-03   -0.45546E-03  7928   0.164E-01    0.189E-01
DAV:   7    -0.103744255593E+04   -0.70700E-05   -0.44680E-04  7408   0.503E-02    0.149E-01
DAV:   8    -0.103744257738E+04   -0.21458E-04   -0.65631E-05  6312   0.395E-02    0.559E-02
DAV:   9    -0.103744259441E+04   -0.17029E-04   -0.44976E-05  4048   0.137E-02    0.306E-02
DAV:  10    -0.103744259805E+04   -0.36337E-05   -0.68872E-06  3368   0.861E-03
   1 F= -.10374426E+04 E0= -.10374426E+04  d E =-.106222E-18

S15, as DFT relaxed it:
P1; a 6.162, b 6.592, c 41.595, α 90.0, β 90.0, γ 90.5
Lu 0.838 0.355 0.405
Lu 0.337 0.852 0.904
Ta 0.837 0.853 0.183
Ta 0.837 0.852 0.083
Ta 0.837 0.354 0.308
Ta 0.334 0.352 0.682
Ta 0.834 0.355 0.585
Ta 0.336 0.852 0.807
Se 0.836 0.855 0.460
Se 0.337 0.352 0.959
Br 0.596 0.018 0.046
Br 0.089 0.689 0.409
Br 0.592 0.018 0.220
Br 0.075 0.154 0.089
Br 0.064 0.696 0.133
Br 0.078 0.194 0.356
Br 0.082 0.179 0.454
Br 0.070 0.703 0.498
Br 0.073 0.156 0.177
Br 0.069 0.659 0.314
Br 0.078 0.685 0.046
Br 0.610 0.008 0.133
Br 0.590 0.531 0.453
Br 0.082 0.689 0.220
Br 0.594 0.515 0.270
Br 0.601 0.006 0.498
Br 0.079 0.193 0.270
Br 0.601 0.550 0.177
Br 0.596 0.515 0.356
Br 0.604 0.049 0.314
Br 0.598 0.550 0.089
Br 0.584 0.021 0.409
Br 0.590 0.507 0.547
Br 0.085 0.182 0.908
Br 0.115 0.658 0.675
Br 0.079 0.201 0.547
Br 0.555 0.046 0.675
Br 0.579 0.014 0.856
Br 0.589 0.522 0.908
Br 0.583 0.032 0.953
Br 0.058 0.662 0.591
Br 0.107 0.155 0.814
Br 0.084 0.189 0.633
Br 0.587 0.517 0.633
Br 0.104 0.196 0.998
Br 0.580 0.509 0.720
Br 0.091 0.690 0.769
Br 0.570 0.508 0.998
Br 0.580 0.013 0.769
Br 0.089 0.194 0.720
Br 0.094 0.689 0.856
Br 0.565 0.549 0.814
Br 0.612 0.045 0.591
Br 0.091 0.672 0.953
Lu has 6 Br at 2.69–2.79 Å; Ta has 6 Br at 2.42–2.76 Å; Se has 6 Br at 2.39–2.84 Å.

The relaxation of S15 on the coarser k-mesh, printed by the script:
step    energy/eV  volume/Å³  force/(eV/Å)  pressure/GPa  cycles
   1  -1037.10424   1639.976        0.2829         0.973      11
   2  -1037.16239   1672.993          0.28         0.676      13
   3  -1037.23326   1689.439         0.027         0.032      15

VASP's OSZICAR for S15, on the final 4×4×1 k-mesh:
       N       E                     dE             d eps       ncg     rms          rms(c)
DAV:   1    -0.103771083153E+04   -0.10377E+04   -0.11391E+01  5850   0.972E+00    0.931E+01
DAV:   2    -0.103740610668E+04    0.30472E+00   -0.88130E-01  7688   0.292E+00    0.560E+01
DAV:   3    -0.103755975840E+04   -0.15365E+00   -0.28689E-01  7149   0.193E+00    0.722E+00
DAV:   4    -0.103740106418E+04    0.15869E+00   -0.11750E-01  6472   0.112E+00    0.123E+00
DAV:   5    -0.103741004010E+04   -0.89759E-02   -0.45098E-02  7029   0.447E-01    0.402E-01
DAV:   6    -0.103741018830E+04   -0.14819E-03   -0.48838E-03  8008   0.166E-01    0.192E-01
DAV:   7    -0.103741019232E+04   -0.40214E-05   -0.44545E-04  7557   0.508E-02    0.152E-01
DAV:   8    -0.103741021760E+04   -0.25282E-04   -0.83552E-05  6864   0.416E-02    0.676E-02
DAV:   9    -0.103741023276E+04   -0.15157E-04   -0.38559E-05  3992   0.127E-02
   1 F= -.10374102E+04 E0= -.10374102E+04  d E =-.815437E-17

S16, as DFT relaxed it:
P1; a 6.705, b 7.193, c 20.292, α 91.1, β 98.3, γ 117.3
Lu 0.488 0.442 0.217
Ta 0.861 0.294 0.629
Ta 0.889 0.162 0.828
Ta 0.326 0.481 0.382
Se 0.048 0.776 0.078
Br 0.179 0.351 0.924
Br 0.925 0.695 0.209
Br 0.141 0.582 0.580
Br 0.699 0.383 0.837
Br 0.609 0.007 0.707
Br 0.471 0.096 0.161
Br 0.864 0.988 0.067
Br 0.740 0.455 0.025
Br 0.674 0.499 0.662
Br 0.135 0.690 0.397
Br 0.614 0.874 0.879
Br 0.141 0.447 0.749
Br 0.307 0.538 0.107
Br 0.569 0.111 0.532
Br 0.080 0.182 0.435
Br 0.232 0.880 0.982
Br 0.628 0.644 0.478
Br 0.045 0.068 0.618
Br 0.566 0.775 0.308
Br 0.554 0.290 0.344
Br 0.075 0.955 0.796
Br 0.069 0.291 0.266
Lu has 6 Br at 2.63–2.88 Å; Ta has 6 Br at 2.41–2.73 Å; Se has 3 Br at 2.35–2.40 Å.

The relaxation of S16 on the coarser k-mesh, printed by the script:
step   energy/eV  volume/Å³  force/(eV/Å)  pressure/GPa  cycles
   1  -518.42903    835.558        0.3788         0.902      11
   2  -518.44924    852.377        0.3736         0.631      12
   3  -518.48476    856.168        0.0548         0.029      14
   4  -518.48526    856.701        0.0067         0.021      13

VASP's OSZICAR for S16, on the final 4×4×2 k-mesh:
       N       E                     dE             d eps       ncg     rms          rms(c)
DAV:   1    -0.518721288587E+03   -0.51872E+03   -0.56952E+00  6184   0.108E+01    0.687E+01
DAV:   2    -0.518560908601E+03    0.16038E+00   -0.44618E-01  8200   0.367E+00    0.414E+01
DAV:   3    -0.518647522017E+03   -0.86613E-01   -0.15857E-01  6816   0.187E+00    0.519E+00
DAV:   4    -0.518560315687E+03    0.87206E-01   -0.64156E-02  6672   0.119E+00    0.820E-01
DAV:   5    -0.518565309642E+03   -0.49940E-02   -0.25232E-02  8008   0.625E-01    0.387E-01
DAV:   6    -0.518565436142E+03   -0.12650E-03   -0.26708E-03  7576   0.149E-01    0.148E-01
DAV:   7    -0.518565426502E+03    0.96404E-05   -0.18879E-04  8376   0.528E-02    0.967E-02
DAV:   8    -0.518565440725E+03   -0.14223E-04   -0.71501E-05  7840   0.804E-02    0.637E-02
DAV:   9    -0.518565447021E+03   -0.62960E-05   -0.20295E-05  4544   0.150E-02
   1 F= -.51856545E+03 E0= -.51856545E+03  d E =-.199945E-13

S22, as DFT relaxed it:
P1; a 7.151, b 11.811, c 19.931, α 89.5, β 89.9, γ 84.1
Lu 0.405 0.008 0.167
Lu 0.243 0.596 0.215
Ta 0.318 0.636 0.614
Ta 0.158 0.594 0.813
Ta 0.776 0.439 0.358
Ta 0.816 0.137 0.616
Ta 0.657 0.093 0.815
Ta 0.255 0.955 0.369
Se 0.196 0.281 0.059
Se 0.723 0.771 0.066
Br 0.190 0.713 0.909
Br 0.058 0.105 0.140
Br 0.996 0.732 0.601
Br 0.321 0.744 0.734
Br 0.117 0.033 0.649
Br 0.613 0.301 0.419
Br 0.185 0.161 0.963
Br 0.556 0.169 0.099
Br 0.465 0.792 0.564
Br 0.957 0.055 0.329
Br 0.512 0.936 0.864
Br 0.858 0.698 0.779
Br 0.227 0.379 0.194
Br 0.783 0.017 0.519
Br 0.091 0.352 0.377
Br 0.866 0.916 0.009
Br 0.283 0.071 0.466
Br 0.658 0.985 0.695
Br 0.419 0.106 0.292
Br 0.910 0.615 0.288
Br 0.982 0.999 0.829
Br 0.739 0.884 0.188
Br 0.685 0.213 0.911
Br 0.561 0.598 0.144
Br 0.493 0.233 0.603
Br 0.820 0.244 0.735
Br 0.619 0.532 0.648
Br 0.236 0.839 0.244
Br 0.387 0.874 0.053
Br 0.689 0.655 0.969
Br 0.960 0.294 0.566
Br 0.888 0.376 0.049
Br 0.011 0.438 0.863
Br 0.357 0.197 0.779
Br 0.058 0.660 0.095
Br 0.284 0.516 0.518
Br 0.107 0.800 0.419
Br 0.359 0.426 0.007
Br 0.780 0.570 0.454
Br 0.157 0.485 0.694
Br 0.437 0.564 0.334
Br 0.573 0.855 0.375
Br 0.482 0.498 0.828
Br 0.738 0.351 0.249
Lu has 6 Br at 2.62–2.93 Å; Ta has 6 Br at 2.40–2.88 Å; Se has 3 or 5 Br at 2.37–2.79 Å.

The relaxation of S22 on the coarser k-mesh, printed by the script:
step    energy/eV  volume/Å³  force/(eV/Å)  pressure/GPa  cycles
   1  -1037.10073   1635.801        0.3903         0.913      10
   2  -1037.14093   1668.734        0.3834         0.606      14
   3  -1037.21084   1673.741        0.0573         0.024      12
   4  -1037.21156   1674.626        0.0048         0.013      14

VASP's OSZICAR for S22, on the final 3×2×2 k-mesh:
       N       E                     dE             d eps       ncg     rms          rms(c)
DAV:   1    -0.103758900214E+04   -0.10376E+04   -0.11405E+01  4925   0.107E+01    0.938E+01
DAV:   2    -0.103724973809E+04    0.33926E+00   -0.91648E-01  6410   0.351E+00    0.567E+01
DAV:   3    -0.103742785359E+04   -0.17812E+00   -0.32654E-01  5470   0.195E+00    0.717E+00
DAV:   4    -0.103724623678E+04    0.18162E+00   -0.12388E-01  5250   0.122E+00    0.116E+00
DAV:   5    -0.103725687179E+04   -0.10635E-01   -0.53567E-02  6270   0.565E-01    0.447E-01
DAV:   6    -0.103725702710E+04   -0.15531E-03   -0.48608E-03  6310   0.170E-01    0.237E-01
DAV:   7    -0.103725704553E+04   -0.18433E-04   -0.48708E-04  6130   0.512E-02    0.195E-01
DAV:   8    -0.103725707112E+04   -0.25590E-04   -0.80860E-05  5180   0.514E-02    0.882E-02
DAV:   9    -0.103725708509E+04   -0.13971E-04   -0.39885E-05  3420   0.129E-02
   1 F= -.10372571E+04 E0= -.10372571E+04  d E =-.708065E-44

S27, as DFT relaxed it:
P1; a 8.422, b 13.304, c 16.751, α 83.4, β 85.7, γ 83.9
Lu 0.574 0.867 0.692
Lu 0.416 0.118 0.271
Ta 0.233 0.382 0.364
Ta 0.761 0.603 0.603
Ta 0.763 0.133 0.604
Ta 0.225 0.854 0.360
Ta 0.751 0.620 0.114
Ta 0.474 0.478 0.972
Se 0.778 0.099 0.096
Se 0.210 0.887 0.866
Br 0.597 0.320 0.045
Br 0.375 0.652 0.915
Br 0.455 0.553 0.116
Br 0.515 0.420 0.336
Br 0.624 0.778 0.045
Br 0.018 0.671 0.087
Br 0.765 0.548 0.967
Br 0.206 0.427 0.000
Br 0.843 0.444 0.164
Br 0.127 0.543 0.296
Br 0.358 0.692 0.414
Br 0.952 0.809 0.370
Br 0.710 0.171 0.747
Br 0.036 0.178 0.596
Br 0.875 0.445 0.673
Br 0.019 0.677 0.586
Br 0.630 0.295 0.552
Br 0.201 0.923 0.491
Br 0.275 0.813 0.218
Br 0.517 0.927 0.340
Br 0.868 0.945 0.666
Br 0.472 0.058 0.623
Br 0.630 0.789 0.546
Br 0.481 0.561 0.632
Br 0.972 0.311 0.379
Br 0.358 0.194 0.419
Br 0.777 0.555 0.467
Br 0.789 0.065 0.473
Br 0.121 0.041 0.297
Br 0.217 0.428 0.501
Br 0.266 0.306 0.219
Br 0.725 0.681 0.747
Br 0.544 0.420 0.842
Br 0.686 0.672 0.247
Br 0.134 0.050 0.808
Br 0.862 0.937 0.156
Br 0.214 0.920 0.003
Br 0.542 0.921 0.843
Br 0.959 0.819 0.880
Br 0.274 0.813 0.711
Br 0.715 0.172 0.253
Br 0.027 0.172 0.080
Br 0.446 0.062 0.120
Br 0.772 0.064 0.960
Lu has 6 Br at 2.68–2.77 Å; Ta has 6 Br at 2.41–2.74 Å; Se has 3 Br at 2.32–2.38 Å.

The relaxation of S27 on the coarser k-mesh, printed by the script:
step    energy/eV  volume/Å³  force/(eV/Å)  pressure/GPa  cycles
   1  -1036.75082   1802.597        0.3811         0.806      13
   2   -1036.7887   1838.889        0.3717         0.576      15
   3  -1036.86091   1847.815        0.0648         0.026      12
   4  -1036.86281   1850.261        0.0236        -0.008      14

VASP's OSZICAR for S27, on the final 3×2×2 k-mesh:
       N       E                     dE             d eps       ncg     rms          rms(c)
DAV:   1    -0.103726906325E+04   -0.10373E+04   -0.11355E+01  4605   0.938E+00    0.941E+01
DAV:   2    -0.103692470918E+04    0.34435E+00   -0.93896E-01  5592   0.271E+00    0.560E+01
DAV:   3    -0.103706526758E+04   -0.14056E+00   -0.28391E-01  6024   0.247E+00    0.823E+00
DAV:   4    -0.103692817730E+04    0.13709E+00   -0.12107E-01  5184   0.109E+00    0.134E+00
DAV:   5    -0.103693585245E+04   -0.76751E-02   -0.45183E-02  5992   0.526E-01    0.559E-01
DAV:   6    -0.103693625421E+04   -0.40176E-03   -0.67378E-03  5328   0.164E-01    0.144E-01
DAV:   7    -0.103693628839E+04   -0.34175E-04   -0.55992E-04  6312   0.166E-01    0.799E-02
DAV:   8    -0.103693634288E+04   -0.54498E-04   -0.21203E-04  6088   0.614E-02    0.249E-02
DAV:   9    -0.103693637263E+04   -0.29748E-04   -0.29415E-05  3264   0.124E-02    0.311E-02
DAV:  10    -0.103693640293E+04   -0.30298E-04   -0.12666E-05  3136   0.178E-02    0.236E-02
DAV:  11    -0.103693640640E+04   -0.34644E-05   -0.59881E-06  2872   0.959E-03
   1 F= -.10369364E+04 E0= -.10369364E+04  d E =-.338897E-18

S29, as DFT relaxed it:
P1; a 6.574, b 7.039, c 18.404, α 82.4, β 80.7, γ 88.1
Lu 0.534 0.703 0.790
Ta 0.288 0.709 0.368
Ta 0.381 0.074 0.168
Ta 0.701 0.148 0.627
Se 0.993 0.531 0.921
Br 0.274 0.034 0.052
Br 0.880 0.854 0.595
Br 0.967 0.898 0.394
Br 0.201 0.733 0.228
Br 0.618 0.557 0.319
Br 0.365 0.942 0.674
Br 0.072 0.550 0.041
Br 0.208 0.874 0.869
Br 0.111 0.407 0.398
Br 0.582 0.230 0.509
Br 0.049 0.220 0.219
Br 0.657 0.727 0.937
Br 0.395 0.743 0.485
Br 0.750 0.057 0.766
Br 0.830 0.226 0.953
Br 0.014 0.334 0.601
Br 0.552 0.377 0.137
Br 0.920 0.547 0.772
Br 0.702 0.886 0.141
Br 0.469 0.046 0.308
Br 0.357 0.371 0.870
Br 0.493 0.448 0.672
Lu has 7 Br at 2.72–3.04 Å; Ta has 6 Br at 2.41–2.72 Å; Se has 6 Br at 2.38–2.83 Å.

The relaxation of S29 on the coarser k-mesh, printed by the script:
step   energy/eV  volume/Å³  force/(eV/Å)  pressure/GPa  cycles
   1  -518.46229    810.689        0.3076         0.979       9
   2   -518.4874    827.008        0.3069         0.667      11
   3   -518.5239    832.375        0.0431         0.033      12
   4  -518.52437    832.877        0.0075         0.021      12

VASP's OSZICAR for S29, on the final 4×4×2 k-mesh:
       N       E                     dE             d eps       ncg     rms          rms(c)
DAV:   1    -0.519612253093E+03   -0.51961E+03   -0.61134E+00  7880   0.200E+01    0.653E+01
DAV:   2    -0.518593096800E+03    0.10192E+01   -0.17897E+00  7376   0.834E+00    0.374E+01
DAV:   3    -0.518836522276E+03   -0.24343E+00   -0.54470E-01  7656   0.370E+00    0.806E+00
DAV:   4    -0.518590988155E+03    0.24553E+00   -0.22551E-01  6464   0.186E+00    0.594E-01
DAV:   5    -0.518603548255E+03   -0.12560E-01   -0.71497E-02  7560   0.102E+00    0.118E+00
DAV:   6    -0.518604194328E+03   -0.64607E-03   -0.10592E-02  6960   0.241E-01    0.385E-01
DAV:   7    -0.518604189419E+03    0.49088E-05   -0.58366E-04  8400   0.112E-01    0.125E-01
DAV:   8    -0.518604226007E+03   -0.36588E-04   -0.23745E-04  7600   0.510E-02    0.845E-02
DAV:   9    -0.518604215530E+03    0.10477E-04   -0.19124E-05  4680   0.173E-02    0.160E-02
DAV:  10    -0.518604220580E+03   -0.50504E-05   -0.26234E-05  5288   0.125E-02
   1 F= -.51860422E+03 E0= -.51860422E+03  d E =-.517365E-23

S34, as DFT relaxed it:
P-1; a 6.599, b 12.734, c 19.809, α 89.8, β 90.0, γ 89.7
Lu 2i 0.743 0.261 0.502
Ta 2i 0.759 0.199 0.102
Ta 2i 0.739 0.299 0.902
Ta 2i 0.734 0.935 0.643
Se 2i 0.214 0.434 0.654
Br 2i 0.575 0.222 0.805
Br 2i 0.430 0.593 0.574
Br 2i 0.458 0.315 0.117
Br 2i 0.098 0.645 0.978
Br 2i 0.566 0.603 0.064
Br 2i 0.914 0.638 0.478
Br 2i 0.922 0.540 0.665
Br 2i 0.393 0.499 0.750
Br 2i 0.104 0.548 0.148
Br 2i 0.396 0.219 0.300
Br 2i 0.579 0.309 0.620
Br 2i 0.927 0.273 0.199
Br 2i 0.087 0.280 0.707
Br 2i 0.929 0.173 0.385
Br 2i 0.044 0.187 0.889
Br 2i 0.910 0.081 0.570
Br 2i 0.595 0.143 0.982
Br 2i 0.062 0.100 0.067
Br 2i 0.399 0.130 0.473
Br 2i 0.435 0.042 0.659
Br 2i 0.913 0.004 0.742
Br 2i 0.595 0.048 0.152
Lu has 6 Br at 2.64–2.88 Å; Ta has 6 Br at 2.41–2.72 Å; Se has 3 Br at 2.36–2.40 Å.

The relaxation of S34 on the coarser k-mesh, printed by the script:
step    energy/eV  volume/Å³  force/(eV/Å)  pressure/GPa  cycles
   1   -1036.8465   1627.529        0.3758         0.931      10
   2  -1036.88678   1660.296        0.3688         0.605      13
   3  -1036.95956   1664.091        0.0588         0.024      12
   4  -1036.96046   1664.666        0.0062         0.017      14

VASP's OSZICAR for S34, on the final 4×2×2 k-mesh:
       N       E                     dE             d eps       ncg     rms          rms(c)
DAV:   1    -0.103738028592E+04   -0.10374E+04   -0.11400E+01  6985   0.965E+00    0.938E+01
DAV:   2    -0.103702980723E+04    0.35048E+00   -0.82577E-01  8424   0.297E+00    0.559E+01
DAV:   3    -0.103719635910E+04   -0.16655E+00   -0.30852E-01  8508   0.224E+00    0.795E+00
DAV:   4    -0.103702849112E+04    0.16787E+00   -0.11674E-01  8008   0.135E+00    0.140E+00
DAV:   5    -0.103703888692E+04   -0.10396E-01   -0.50806E-02  8324   0.469E-01    0.710E-01
DAV:   6    -0.103703901200E+04   -0.12507E-03   -0.48071E-03 10072   0.205E-01    0.187E-01
DAV:   7    -0.103703901238E+04   -0.38456E-06   -0.46915E-04  9746   0.126E-01    0.114E-01
DAV:   8    -0.103703903316E+04   -0.20780E-04   -0.12154E-04  8160   0.594E-02    0.704E-02
DAV:   9    -0.103703904274E+04   -0.95774E-05   -0.33897E-05  4432   0.251E-02
   1 F= -.10370390E+04 E0= -.10370390E+04  d E =-.216877E-14
